# Thermodynamic integration for F1-1: K2Ca2Ge3F18

Its self-consistent runs, the preliminary ones and those for corrections included. Energies and band edges depend on the cutoff and k-points, and different programs and functionals share no zero
| Program | Functional | Cutoff (eV) | Cell | Å³/atom | k-points | Energy (eV) | Pressure (GPa) | Largest force (eV/Å) |
| --- | --- | --- | --- | --- | --- | --- | --- | --- |
| VASP | r2scan+rvv10 | 600 | K4Ca4Ge6F36 | 13.866 | 8 | −422.45534 | −0.069 | 0.0359 |
| VASP | r2scan+rvv10 | 600 | K8Ca8Ge12F72 | 18.464 | 2 | −817.02185 | −0.085 | 5.6474 |
| VASP | r2scan+rvv10 | 600 | K8Ca8Ge12F72 | 15.671 | 2 | −820.57106 | −1.113 | 6.3687 |
| VASP | r2scan+rvv10 | 600 | K8Ca8Ge12F72 | 15.170 | 3 | −831.87460 | −1.887 | 5.1622 |
| VASP | r2scan+rvv10 | 600 | K8Ca8Ge12F72 | 13.923 | 3 | −841.13009 | 1.463 | 2.7648 |
| VASP | r2scan+rvv10 | 600 | K8Ca8Ge12F72 | 14.857 | 2 | −828.73293 | 0.968 | 7.6274 |
| VASP | r2scan+rvv10 | 600 | K8Ca8Ge12F72 | 19.141 | 2 | −812.79567 | −1.009 | 7.6433 |
| VASP | r2scan+rvv10 | 600 | K8Ca8Ge12F72 | 16.500 | 3 | −821.83751 | −0.778 | 5.0032 |
| VASP | r2scan+rvv10 | 600 | K8Ca8Ge12F72 | 14.916 | 3 | −832.32649 | −1.135 | 5.0852 |
| VASP | r2scan+rvv10 | 600 | K8Ca8Ge12F72 | 21.757 | 2 | −812.81114 | −1.894 | 5.7751 |
| VASP | r2scan+rvv10 | 600 | K8Ca8Ge12F72 | 15.401 | 2 | −833.84242 | −1.736 | 3.6527 |
| VASP | r2scan+rvv10 | 600 | K8Ca8Ge12F72 | 14.400 | 3 | −839.16657 | −0.169 | 3.3753 |
| VASP | r2scan+rvv10 | 600 | K8Ca8Ge12F72 | 14.605 | 3 | −836.19596 | −0.669 | 4.1919 |
| VASP | r2scan+rvv10 | 600 | K8Ca8Ge12F72 | 14.921 | 2 | −826.57586 | −0.031 | 6.4778 |
